# Thermodynamic integration for S42: BeXe5Cl12

Its self-consistent runs, the preliminary ones and those for corrections included. Energies and band edges depend on the cutoff and k-points, and different programs and functionals share no zero
| Program | Functional | Cutoff (eV) | Cell | Å³/atom | k-points | Energy (eV) | Pressure (GPa) | Largest force (eV/Å) |
| --- | --- | --- | --- | --- | --- | --- | --- | --- |
| VASP | r2scan+rvv10 | 600 | Be2Xe10Cl24 | 35.621 | 7 | −393.50171 | 0.037 | 0.0312 |
| VASP | r2scan+rvv10 | 600 | Be4Xe20Cl48 | 38.713 | 2 | −783.47693 | 0.058 | 1.7535 |
| VASP | r2scan+rvv10 | 600 | Be4Xe20Cl48 | 40.160 | 2 | −783.11695 | −0.317 | 1.6245 |
| VASP | r2scan+rvv10 | 600 | Be4Xe20Cl48 | 41.498 | 2 | −781.05174 | 0.047 | 2.1813 |
| VASP | r2scan+rvv10 | 600 | Be4Xe20Cl48 | 35.674 | 2 | −786.12971 | 0.058 | 1.1784 |
| VASP | r2scan+rvv10 | 600 | Be4Xe20Cl48 | 44.683 | 2 | −780.05016 | −0.250 | 1.9376 |
| VASP | r2scan+rvv10 | 600 | Be4Xe20Cl48 | 40.927 | 2 | −781.85000 | 0.456 | 1.8637 |
| VASP | r2scan+rvv10 | 600 | Be4Xe20Cl48 | 39.677 | 2 | −783.94617 | −0.106 | 1.5171 |
| VASP | r2scan+rvv10 | 600 | Be4Xe20Cl48 | 37.557 | 2 | −784.72885 | 0.202 | 1.5789 |
| VASP | r2scan+rvv10 | 600 | Be4Xe20Cl48 | 42.395 | 2 | −781.08900 | 0.304 | 2.1729 |
| VASP | r2scan+rvv10 | 600 | Be4Xe20Cl48 | 38.415 | 2 | −785.14242 | −0.059 | 1.1825 |
| VASP | r2scan+rvv10 | 600 | Be4Xe20Cl48 | 36.604 | 2 | −786.02794 | 0.063 | 0.9650 |
| VASP | r2scan+rvv10 | 600 | Be4Xe20Cl48 | 36.240 | 2 | −785.43922 | −0.047 | 1.2921 |
| VASP | r2scan+rvv10 | 600 | Be4Xe20Cl48 | 44.732 | 2 | −780.95904 | −0.114 | 2.1442 |
